# Thermal expansion and heat capacity: KRbTlV3Cl9, polymorph S1264

The nominal charges in KRbTlV3Cl9 are K +1, Rb +1, Tl +1, V +2 and Cl -1.

The phonons here are calculated in the learned interatomic potential that was used for the structure search.

## Polymorph S1264

The structure (P-1, 30 atoms) was taken from DFT and relaxed again in the learned potential, since phonons need a structure at rest in the forces that are used. Its volume went from 24.923 to 24.649 Å³ per atom, a change of −1.1%, and the furthest that an atom moved within the cell was 0.124 Å. The conventional cell is then a = 8.630, b = 9.175 and c = 9.668 Å, with α = 78.6°, β = 81.1° and γ = 84.2°.

The force constants come from moving each of the 30 atoms of the primitive cell by ±0.02 Å along three axes, in a supercell of 210 atoms whose shortest repeat is 18.1 Å. On a mesh of 8×8×8 wave vectors, which avoids Γ, the frequencies reach 10.10 THz and average 4.71 THz. The lowest is 0.05 THz, so none is imaginary.

The harmonic modes give the following.

| T (K) | Heat capacity at a fixed cell (J/(K mol of atoms)) | Vibrational entropy (J/(K mol of atoms)) |
| --- | --- | --- |
| 50 | 9.35 | 7.02 |
| 100 | 16.40 | 15.89 |
| 150 | 20.04 | 23.32 |
| 200 | 21.88 | 29.36 |
| 250 | 22.87 | 34.36 |
| 300 | 23.46 | 38.59 |
| 350 | 23.83 | 42.24 |
| 400 | 24.08 | 45.44 |
| 450 | 24.26 | 48.28 |
| 500 | 24.38 | 50.85 |
| 600 | 24.55 | 55.31 |
| 700 | 24.65 | 59.10 |
| 800 | 24.72 | 62.40 |
| 900 | 24.77 | 65.31 |
| 1000 | 24.80 | 67.92 |

As a test, six supercells were drawn from the harmonic phonons' own distribution of displacements, with zero-point motion. This is the rms force that the harmonic constants miss in them, as a share of the whole, at the first of 100, 300 and 600 K where it passes 40%. A large share need not shift an element's mean frequency much.

| T (K) | All atoms of S1264 | Cl | K | V | Rb | Tl |
| --- | --- | --- | --- | --- | --- | --- |
| 300 | 34% | 33% | 67% | 26% | 53% | 56% |
| 600 | 52% | 51% | 78% | 35% | 67% | 81% |

Polymorph S1264's thermal expansion couldn't be calculated. To first order, warming to 300 K would strain it by 0.9% in the mean and 6.1% along one direction, and that theory is used only up to 1.7% and 3%. On the 8×8×8 mesh that gives the expansion, which can miss softer modes between its points, its lowest interpolated branch reaches 0.05 THz, and so soft a branch can make the strains from warming far too large. The potential has no spins, so magnetic order, its heat capacity and its coupling to the lattice are left out. In S1264 52% of the rms force at 600 K isn't harmonic, so its values at that temperature and above are rough. For K in S1264 67% of the rms force isn't harmonic at 300 K, so that element's motion is rough from there. No separate long-range electric term is added to the phonons, so the splitting of longitudinal from transverse optical modes is missing at Γ and rough near it. Values above room temperature assume that the phase survives.
